# A pull to the peak of the stress for S1: Ta3Al5Te12N2

Its self-consistent runs, the preliminary ones and those for corrections included. Energies and band edges depend on the cutoff and k-points, and different programs and functionals share no zero. A gap that is reported also takes in k-points off these meshes
| Program | Functional | Cutoff (eV) | Cell | Å³/atom | k-points | Energy (eV) | Band edges on its mesh (eV) | Pressure (GPa) | Largest force (eV/Å) |
| --- | --- | --- | --- | --- | --- | --- | --- | --- | --- |
| Our DFT code | r2scan+rvv10 | 500 | Al10Ta6N4Te24 | 29.704 | 10 | −234438.26074 | 7.0880 7.2900 | 0.006 | 0.0100 |
| Our DFT code | r2scan+rvv10 | 500 | Al10Ta6N4Te24 | 29.704 | 20 | −234438.26270 | 7.0967 7.2911 | 0.006 | 0.0130 |
| Our DFT code | r2scan+rvv10 | 500 | Al10Ta6N4Te24 | 29.704 | 19 | −234438.26212 | 7.0917 7.2905 | 0.006 | 0.0107 |
| Our DFT code | r2scan+rvv10 | 500 | Al10Ta6N4Te24 | 29.833 | 16 | −234438.22949 | 7.0468 7.2571 | −0.220 | 0.0009 |
| Our DFT code | r2scan+rvv10 | 500 | Al10Ta6N4Te24 | 30.132 | 16 | −234438.22117 | 6.9285 7.1119 | −0.371 | 0.0012 |
| Our DFT code | r2scan+rvv10 | 500 | Al10Ta6N4Te24 | 30.132 | 16 | −234438.21259 | 6.9028 7.1205 | −0.484 | 0.0011 |
| Our DFT code | r2scan+rvv10 | 500 | Al10Ta6N4Te24 | 29.832 | 16 | −234438.22381 | 7.0481 7.2360 | −0.309 | 0.0011 |
| Our DFT code | r2scan+rvv10 | 500 | Al10Ta6N4Te24 | 29.832 | 16 | −234438.21424 | 7.0419 7.2642 | −0.201 | 0.0028 |
| Our DFT code | r2scan+rvv10 | 500 | Al10Ta6N4Te24 | 29.832 | 16 | −234438.22568 | 7.0366 7.2608 | −0.177 | 0.0010 |
| Our DFT code | r2scan+rvv10 | 500 | Al10Ta6N4Te24 | 29.904 | 16 | −234438.23023 | 7.0121 7.2257 | −0.259 | 0.0016 |
| Our DFT code | r2scan+rvv10 | 500 | Al10Ta6N4Te24 | 30.494 | 16 | −234437.76767 | 6.7903 7.0543 | −1.028 | 0.0016 |
| Our DFT code | r2scan+rvv10 | 500 | Al10Ta6N4Te24 | 30.432 | 16 | −234437.77000 | 6.8221 7.0793 | −1.000 | 0.0008 |
| Our DFT code | r2scan+rvv10 | 500 | Al10Ta6N4Te24 | 31.105 | 16 | −234436.40392 | 6.6064 6.9094 | −1.859 | 0.0017 |
| Our DFT code | r2scan+rvv10 | 500 | Al10Ta6N4Te24 | 31.049 | 16 | −234436.40461 | 6.6309 6.9298 | −1.833 | 0.0006 |
| Our DFT code | r2scan+rvv10 | 500 | Al10Ta6N4Te24 | 31.630 | 16 | −234434.36154 | 6.4762 6.7830 | −2.499 | 0.0032 |
| Our DFT code | r2scan+rvv10 | 500 | Al10Ta6N4Te24 | 32.174 | 16 | −234432.09122 | 6.3661 6.7007 | −2.090 | 0.0092 |
| Our DFT code | r2scan+rvv10 | 500 | Al10Ta6N4Te24 | 32.350 | 16 | −234432.16827 | 6.2346 6.5647 | −2.004 | 0.0056 |
| Our DFT code | r2scan+rvv10 | 500 | Al10Ta6N4Te24 | 32.299 | 16 | −234432.17038 | 6.2536 6.5812 | −1.949 | 0.0044 |
| Our DFT code | r2scan+rvv10 | 500 | Al10Ta6N4Te24 | 31.344 | 16 | −234435.45508 | 6.5471 6.8590 | −2.189 | 0.0038 |
| Our DFT code | r2scan+rvv10 | 500 | Al10Ta6N4Te24 | 31.906 | 16 | −234433.20385 | 6.3983 6.6948 | −2.516 | 0.0050 |
| Our DFT code | r2scan+rvv10 | 500 | Al10Ta6N4Te24 | 32.001 | 16 | −234433.21845 | 6.3534 6.6634 | −2.452 | 0.0044 |
| Our DFT code | r2scan+rvv10 | 500 | Al10Ta6N4Te24 | 32.048 | 16 | −234433.21937 | 6.3345 6.6495 | −2.435 | 0.0033 |
| Our DFT code | r2scan+rvv10 | 500 | Al10Ta6N4Te24 | 31.488 | 16 | −234434.92458 | 6.5096 6.8221 | −2.354 | 0.0043 |
